# Thermal expansion and heat capacity: CsPoF3, polymorph S3

The nominal charges in CsPoF3 are Cs +1, Po +2 and F -1.

Thermal expansion and heat capacity of polymorph S3, from harmonic phonons in PET-MAD
| At 300 K | Value | Error bar | The bar covers |
| --- | --- | --- | --- |
| Volume expansion, first order (10⁻⁶/K) | 75.8 | not calculated | nothing |
| Grüneisen parameter, αBV/Cv | 0.93 | not calculated | nothing |
| Cp (J/(K mol of atoms)) | 24.22 | not calculated | nothing |
| Vibrational entropy (J/(K mol of atoms)) | 40.04 | not calculated | nothing |
| Static bulk modulus (GPa) | 18.2 | not calculated | nothing |
| Cp (J/(g K)) | 0.304 | not calculated | nothing |
| Debye temperature of the hot limit, from the mean square frequency (K) | 405 | not calculated | nothing |

Linear expansion of S3 at 300 K, to first order (10⁻⁶/K)
| Run | Along a | Along b | Along c | Least principal value | Middle | Greatest |
| --- | --- | --- | --- | --- | --- | --- |
| Main | 31.9 | 16.8 | 34.0 | −56.9 | 25.7 | 107.0 |

Against temperature
| T (K) | Volume expansion, first order (10⁻⁶/K) | Volume expansion, quasi-harmonic over volume (10⁻⁶/K) | Cp, first order (J/(g K)) | Bulk modulus, quasi-harmonic over volume (GPa) |
| --- | --- | --- | --- | --- |
| 100 | 63.8 | none | 0.210 | none |
| 200 | 73.2 | none | 0.276 | none |
| 300 | 75.8 | none | 0.304 | none |

Limits and warnings
No bar covers anharmonicity beyond the quasi-harmonic level or the functional's error.
A repeat of S3 in a supercell of 120 atoms had 0.41% of its interpolated modes imaginary beyond 0.3i THz, so it gives no value, and the results are sensitive to those settings.
For S3 the route over volume gave too little to compare with, so the expansion's bar lacks the two theories' difference, which may be its largest part.
For these phonons DFT's structure of S3 was relaxed afresh in PET-MAD, which changed it by 4.6% in volume and up to 0.80 Å in an atom's place. The phonons are those of the result, which can differ from the search's structure too.
With the force constants interpolated between the supercell's own wave vectors, S3 has imaginary modes down to 0.08i THz, which are left out of any sum that meets them. At q = (0, 1/8, 1/8) in the conventional cell's reciprocal axes, interpolation gives 0.08i THz, and a supercell that holds that wave vector gives 0.14 THz. So that mode is an artefact of the interpolation.
In S3 54% of the rms force at 600 K isn't harmonic, so its values at that temperature and above are rough.
For Cs in S3 42% of the rms force isn't harmonic at 300 K, so that element's motion is rough from there.
No separate long-range electric term is added to the phonons, so the splitting of longitudinal from transverse optical modes is missing at Γ and rough near it.
Values above room temperature assume that the phase survives.

Potential
The potential here is PET-MAD (pet-mad-s v1.6.0), an open one that learned r²SCAN and covers these elements. It has no spin–orbit coupling, and no bar covers that. Po is given a mass of 208.98, and the heat and damage of radioactive decay are left out.

Wall time and hardware
The relaxation and the phonons at rest, under strain and at each volume, with their tests, in PET-MAD, for S3 (40 atoms in the cell): 1,070 s on 60 CPU cores, of which the potential used 32.


